# Thermal expansion and heat capacity: Zn5Fe5Co5Br24O3, polymorph S533

The nominal charges in Zn5Fe5Co5Br24O3 are Zn +2, Fe +2, Co +2, Br -1 and O -2.

Thermal expansion and heat capacity of polymorph S533, from harmonic phonons in the learned potential
| At 300 K | Value | Error bar | The bar covers |
| --- | --- | --- | --- |
| Volume expansion, first order (10⁻⁶/K) | 52.8 | ±3.1 | supercell, mesh and strain; the two theories |
| Volume expansion, quasi-harmonic over volume (10⁻⁶/K) | 49.6 | ±3.2 | the two theories; the fit's range |
| Grüneisen parameter, αBV/Cv | 0.63 | ±0.04 | supercell, mesh and strain; the two theories |
| Cp (J/(K mol of atoms)) | 23.75 | ±0.03 | supercell, mesh and strain; the expansion's bar |
| Vibrational entropy (J/(K mol of atoms)) | 38.37 | ±0.01 | supercell, mesh and strain |
| Static bulk modulus (GPa) | 19.5 | ±0.1 | supercell, mesh and strain |
| Bulk modulus, quasi-harmonic over volume (GPa) | 18.1 | ±0.1 | the fit's range |
| Cp (J/(g K)) | 0.348 | ±0.001 | supercell, mesh and strain; the expansion's bar |
| Debye temperature of the hot limit, from the mean square frequency (K) | 352 | not calculated | nothing |

Linear expansion of S533 at 300 K, to first order (10⁻⁶/K)
| Run | Along a | Along b | Along c | Least principal value | Middle | Greatest |
| --- | --- | --- | --- | --- | --- | --- |
| Main | 15.1 | 12.0 | 25.7 | 6.0 | 15.1 | 31.6 |
| Repeated with other settings | 14.4 | 12.8 | 24.8 | 7.5 | 14.4 | 30.9 |

Against temperature
| T (K) | Volume expansion, first order (10⁻⁶/K) | Volume expansion, quasi-harmonic over volume (10⁻⁶/K) | Cp, first order (J/(g K)) | Bulk modulus, quasi-harmonic over volume (GPa) |
| --- | --- | --- | --- | --- |
| 100 | 41.8 | 41.9 | 0.256 | 18.8 |
| 200 | 50.5 | 49.1 | 0.326 | 18.4 |
| 300 | 52.8 | 49.6 | 0.348 | 18.1 |
| 400 | 53.7 | 48.6 | 0.358 | 17.9 |
| 600 | 54.4 | 44.7 | 0.368 | 17.7 |
| 900 | 54.7 | 37.6 | 0.376 | 18.1 |

Sources of the error bar on the first-order volume expansion of S533, added in quadrature
| Source | Arithmetic | Change (10⁻⁶/K) |
| --- | --- | --- |
| supercell, mesh and strain | 52.73 − 52.79 | −0.06 |
| the two theories | 49.65 − 52.79 | −3.14 |

Limits and warnings
No bar covers anharmonicity beyond the quasi-harmonic level or the functional's error.
For these phonons DFT's structure of S533 was relaxed afresh in the learned potential, which changed it by 0.4% in volume and up to 0.60 Å in an atom's place. The phonons are those of the result, which can differ from the search's structure too.
The potential has no spins, so magnetic order, its heat capacity and its coupling to the lattice are left out.
In S533 43% of the rms force at 600 K isn't harmonic, so its values at that temperature and above are rough.
No separate long-range electric term is added to the phonons, so the splitting of longitudinal from transverse optical modes is missing at Γ and rough near it.
Values above room temperature assume that the phase survives.

Wall time and hardware
The relaxation and the phonons at rest, under strain and at each volume, with their tests, in the learned potential, for S533 (42 atoms in the cell): 65 s on one H100 and 20 CPU cores, both shared with up to five other calculations.


The quasi-harmonic bulk modulus rises on warming here, which is suspect. The scan over volume keeps the shape of least static
  energy at each volume, and not that of least free energy. In another structure, where that was tested by freeing all six
  strains, it had left the expansion above 300 K too low. So the quasi-harmonic values are rough, most of all when hot.